# Powder patterns and thermal motion: KLuBr4, polymorph S7

DFT here is VASP in r²SCAN+rVV10.

The nominal charges in KLuBr4 are K +1, Lu +3 and Br -1.

Conventional cell of polymorph S7 at 300 K, from DFT's static cell and the learned potential's expansion by zero-point and thermal motion together
| Space group | a (Å) | b | c | α (°) | β | γ |
| --- | --- | --- | --- | --- | --- | --- |
| P2_1/c | 6.924 | 8.432 | 14.601 | 90.0 | 92.3 | 90.0 |

Its highest X-ray peaks from 2θ = 3.1° to 70°, simulated for a wavelength of 1.5406 Å and lines 0.12° wide, each given by the reflection that adds the most at its top, and how far the learned potential's own cell would shift that
| h k l | d (Å) | 2θ (°) | Peak's height (highest = 100) | Shift in 2θ (°) |
| --- | --- | --- | --- | --- |
| 0 1 1 | 7.300 | 12.11 | 100 | −0.02 |
| 1 2 1 | 3.478 | 25.59 | 26 | 0.02 |
| 1 0 −4 | 3.282 | 27.15 | 29 | −0.15 |
| 2 1 1 | 3.102 | 28.76 | 28 | 0.11 |
| 1 3 0 | 2.604 | 34.41 | 22 | 0.01 |
| 3 1 3 | 1.994 | 45.46 | 18 | 0.16 |

Mean square displacements in S7 at 300 K, in the learned potential (Å²)
| K | Br | Lu |
| --- | --- | --- |
| 0.0480 | 0.0407 | 0.0291 |

Limits and warnings
Texture, absorption, anomalous scattering and diffuse scattering are left out.
With the force constants interpolated between the supercell's own wave vectors, S7 has imaginary modes down to 0.29i THz, which are left out of any sum that meets them. At q = (−1/24, 1/24, −5/12) in the conventional cell's reciprocal axes, interpolation gives 0.29i THz, and a supercell that holds that wave vector gives 0.29 THz. So that mode is an artefact of the interpolation.
In S7 43% of the rms force at 600 K isn't harmonic, so its values at that temperature and above are rough.
For K in S7 50% of the rms force isn't harmonic at 300 K, so that element's motion is rough from there.
No separate long-range electric term is added to the phonons, so the splitting of longitudinal from transverse optical modes is missing at Γ and rough near it.
